# The study of a defect in HSE06 for F1-1: K2Rb2AgHgAs6S18

Its self-consistent runs, the preliminary ones and those for corrections included. Energies and band edges depend on the program, functional, cutoff and k-points. A gap that is reported also takes in k-points off these meshes. Identical rows are listed once. VASP's pressures are less well converged than its energies
| Program | Functional | Cutoff (eV) | Cell | Å³/atom | k-points | Energy (eV) | Band edges on its mesh (eV) | Pressure (GPa) | Largest force (eV/Å) |
| --- | --- | --- | --- | --- | --- | --- | --- | --- | --- |
| Our DFT code | r2scan+rvv10 | 500 | Rb4K4Ag2Hg2As12S36 | 26.704 | 6 | −153101.43424 | 4.6014 6.3983 | −0.008 | 0.0639 |
| Our DFT code | r2scan+rvv10 | 500 | Rb4K4Ag2Hg2As12S36 | 26.702 | 6 | −153101.44653 | 4.6052 6.3643 | −0.000 | 0.0114 |
| Our DFT code | r2scan+rvv10 | 500 | Rb4K4Ag2Hg2As12S36 | 26.702 | 19 | −153101.44686 | 4.6073 6.3643 | −0.001 | 0.0117 |
| Our DFT code | r2scan (the frozen core as stored) | 500 | Rb4K4Ag2Hg2As12S36 | 26.702 | 6 | −153156.19147 | 4.6190 6.3923 | 0.664 | 0.0745 |
| Our DFT code | r2scan (the frozen core as stored) | 500 | Rb4K4Ag2Hg2As12S36 | 26.702 | 19 | −153156.19176 | 4.6206 6.3923 | 0.664 | 0.0743 |
| Our DFT code | r2scan (the frozen core as stored) | 500 | Rb4K4Ag2Hg2As12S36 | 26.702 | 19 | −153156.19176 | 4.6206 6.3923 |  |  |
| Our DFT code | hse06 (the frozen core as stored) | 500 | Rb4K4Ag2Hg2As12S36 | 26.702 | 2 | −152856.80000 | 4.2391 6.6522 |  |  |
| Our DFT code | r2scan (the frozen core as stored) | 500 | Rb4K4Ag2Hg2As12S36 | 26.702 | 10 | −153156.19178 | 4.6118 6.3923 | 0.664 | 0.0743 |
| VASP | r2scan | 330 | Rb4K4Ag2Hg2As12S36 | 26.702 | 10 | −712.19865 |  | 0.613 | 0.1672 |
| VASP | r2scan+rvv10 | 330 | Rb4K4Ag2Hg2As12S36 | 26.702 | 10 | −701.98696 |  | −0.007 | 0.1278 |
| Our DFT code | r2scan | 500 | Rb4K4Ag2Hg2As12S36 | 26.702 | 6 | −153156.23942 | 4.6250 6.3979 | 0.694 | 0.0668 |
| Our DFT code | r2scan | 500 | Rb4K4Ag2Hg2As12S36 | 26.702 | 19 | −153156.23971 | 4.6265 6.3979 | 0.694 | 0.0667 |
| Our DFT code | r2scan | 500 | Rb4K4Ag2Hg2As12S36 | 26.702 | 6 | −153156.23942 | 4.6250 6.3979 |  |  |
| Our DFT code | r2scan | 500 | Rb4K4Ag2Hg2As12S36 | 26.702 | 8 | −153156.23980 | 4.6250 6.3979 |  |  |

Its other runs
| Program | Run | Functional | Cutoff or basis | Atoms | k-mesh | Charge | Energy (eV) | Levels round the gap (eV) |
| --- | --- | --- | --- | --- | --- | --- | --- | --- |
| VASP | supercell | pbesol | 300 eV | 120 | one point |  | −513.57000 | 1.574 1.666 3.147 3.354 |
| VASP | supercell | pbesol | 300 eV | 119 | one point | +1 | −511.35867 | 1.373 1.485 1.628 3.129 |
| VASP | supercell | pbesol | 300 eV | 119 | one point | +1 | −510.56490 | 1.465 1.502 1.609 3.106 |
| VASP | supercell | pbesol | 300 eV | 119 | one point | +1 | −511.36213 | 1.375 1.483 1.623 3.123 |
| VASP | supercell | pbesol | 300 eV | 119 | one point | +1 | −511.08619 | 1.518 1.611 2.677 2.990 |
| VASP | supercell | pbesol | 300 eV | 119 | one point | +1 | −511.33309 | 1.490 1.522 3.127 3.246; 1.389 1.407 1.599 1.615 |
| VASP | supercell | pbesol | 300 eV | 119 | one point | +3 | −514.66928 | 1.353 1.379 1.475 2.391 |
| VASP | supercell | pbesol | 300 eV | 119 | one point | +3 | −514.67051 | 1.355 1.380 1.479 2.388 |
| VASP | supercell | pbesol | 300 eV | 119 | one point | +3 | −514.75821 | 1.473 1.536 2.814 2.997 |
| VASP | supercell | pbesol | 300 eV | 119 | one point | -1 | −508.08461 | 1.609 1.686 3.076 3.250 |
| VASP | supercell | pbesol | 300 eV | 119 | one point | -1 | −508.08862 | 1.605 1.683 3.077 3.251 |
| VASP | supercell | pbesol | 300 eV | 119 | one point | -1 | −508.06900 | 1.602 1.681 3.060 3.245 |
| VASP | supercell | pbesol | 300 eV | 119 | one point | -1 | −508.08163 | 1.606 1.690 3.063 3.241 |
| VASP | supercell | pbesol | 300 eV | 119 | one point |  | −509.76120 | 1.520 1.603 3.095 3.249; 1.425 1.549 1.686 3.097 |
| VASP | supercell | pbesol | 300 eV | 119 | one point |  | −509.76088 | 1.499 1.579 3.109 3.256; 1.409 1.530 1.656 3.111 |
| VASP | supercell | pbesol | 300 eV | 119 | one point |  | −509.75931 | 1.522 1.604 3.093 3.248; 1.422 1.552 1.685 3.095 |
| VASP | supercell | pbesol | 300 eV | 119 | one point | +2 | −512.70355 | 1.455 1.551 2.674 3.027; 1.438 1.486 1.608 2.677 |
| VASP | supercell | pbesol | 300 eV | 119 | one point | +2 | −513.22342 | 1.406 1.461 2.529 3.089; 1.382 1.446 1.553 2.574 |
| VASP | supercell | pbesol | 300 eV | 119 | one point | +2 | −512.69866 | 1.450 1.545 2.650 3.023; 1.436 1.484 1.597 2.653 |
| VASP | supercell | r2scan+rvv10 | 330 eV | 120 | one point |  | −1404.01835 | 1.358 1.452 3.243 3.425 |
| VASP | supercell | r2scan+rvv10 | 330 eV | 119 | one point | +1 | −1383.36655 | 1.328 1.421 2.578 3.072 |
| VASP | supercell | r2scan+rvv10 | 330 eV | 119 | one point | +3 | −1386.44971 | 1.152 1.184 1.277 2.177 |
| VASP | supercell | r2scan+rvv10 | 330 eV | 119 | one point | -1 | −1380.88017 | 1.385 1.521 3.148 3.317 |
| VASP | supercell | r2scan+rvv10 | 330 eV | 119 | one point |  | −1382.36034 | 1.254 1.337 3.171 3.317; 1.245 1.302 1.466 3.176 |
| VASP | supercell | r2scan+rvv10 | 330 eV | 119 | one point | +2 | −1385.24423 | 1.207 1.244 2.239 3.149; 1.210 1.232 1.535 2.337 |
| VASP | supercell | pbesol | 300 eV | 120 | one point |  | −513.56533 | 1.573 1.665 3.143 3.352 |
| VASP | supercell | hse06 | 330 eV | 119 | one point | +2 | −585.62137 | 0.870 0.909 2.322 3.443; 0.873 0.900 1.600 2.431 |
| VASP | supercell | hse06 | 330 eV | 120 | one point |  | −586.54738 | 1.013 1.126 3.529 3.738 |
| VASP | supercell | hse06 | 330 eV | 119 | one point | +1 | −584.17153 | 0.974 1.095 2.893 3.346 |
| VASP | supercell | hse06 | 330 eV | 119 | one point | -1 | −581.48815 | 1.055 1.215 3.435 3.628 |
